# Phonons of AgAu in DFT: K2AgPb3AuO6

Calculated with VASP (r²SCAN+rVV10) and phonopy.

## The displacements

| Run | Atom | Displacement (Å) | Energy above the undisplaced cell (meV) | Restoring force over displacement (eV/Å²) | Electronic steps |
| --- | --- | --- | --- | --- | --- |
| 1 | Ag 1 | 0.0058 −0.0173 −0.0081 | 1.14 | 5.749 | 10 |
| 2 | Ag 1 | −0.0173 −0.0058 0.0081 | 1.12 | 5.675 | 9 |
| 3 | Ag 1 | −0.0111 −0.0056 −0.0157 | 1.17 | 5.967 | 9 |
| 4 | Au 27 | 0.0058 −0.0173 −0.0081 | 1.25 | 6.338 | 10 |
| 5 | Au 27 | −0.0173 −0.0058 0.0081 | 1.26 | 6.355 | 10 |
| 6 | Au 27 | −0.0111 −0.0056 −0.0157 | 1.24 | 6.282 | 10 |
| 7 | Ag 1 | −0.0058 0.0173 0.0081 | 1.15 | 5.746 | 9 |
| 8 | Ag 1 | 0.0173 0.0058 −0.0081 | 1.12 | 5.684 | 9 |
| 9 | Ag 1 | 0.0111 0.0056 0.0157 | 1.18 | 5.961 | 9 |
| 10 | Au 27 | −0.0058 0.0173 0.0081 | 1.25 | 6.341 | 10 |
| 11 | Au 27 | 0.0173 0.0058 −0.0081 | 1.26 | 6.368 | 9 |
| 12 | Au 27 | 0.0111 0.0056 0.0157 | 1.25 | 6.268 | 9 |

## The run that the report quotes

```
DAV:   3    -0.177732415207E+04   -0.31414E-01   -0.73796E-01 27304   0.306E+00    0.162E+00
DAV:   4    -0.177729189974E+04    0.32252E-01   -0.19972E-01 25496   0.264E+00    0.418E-01
DAV:   5    -0.177729306047E+04   -0.11607E-02   -0.16068E-02 25856   0.824E-01    0.158E-01
DAV:   6    -0.177729343999E+04   -0.37951E-03   -0.15462E-03 29424   0.166E-01    0.735E-02
DAV:   7    -0.177729357595E+04   -0.13596E-03   -0.17955E-04 28544   0.636E-02    0.982E-03
DAV:   8    -0.177729358507E+04   -0.91226E-05   -0.10740E-05 17256   0.195E-02    0.637E-03
DAV:   9    -0.177729358351E+04    0.15596E-05   -0.21282E-06  9016   0.941E-03
   1 F= -.17772936E+04 E0= -.17772605E+04  d E =-.661990E-01
```

```
  FREE ENERGIE OF THE ION-ELECTRON SYSTEM (eV)
  ---------------------------------------------------
  free  energy   TOTEN  =     -1777.29358351 eV

  energy  without entropy=    -1777.22738453  energy(sigma->0) =    -1777.26048402
 POSITION                                       TOTAL-FORCE (eV/Angst)
 -----------------------------------------------------------------------------------
    -10.14229    -13.04009     -6.10764         0.013310      0.015305     -0.023603
    -10.14229     -4.34670     -2.03588        -0.003686     -0.002910      0.002507
     -7.24449     -4.34670     -2.03588         0.000431      0.000860     -0.000113
     -4.34670     -4.34670     -2.03588         0.001108     -0.000940     -0.000448
     -1.44890     -4.34670     -2.03588        -0.001387      0.000574     -0.000135
      1.44890     -4.34670     -2.03588         0.000254     -0.000325     -0.000193
    -10.14229    -10.14229     -6.10764         0.008959     -0.012753     -0.015162
     -7.24449    -10.14229     -6.10764         0.002390      0.007154      0.011446
     -4.34670    -10.14229     -6.10764         0.000321     -0.000783      0.000410
     -1.44890    -10.14229     -6.10764         0.000608      0.000451     -0.000518
     -1.44890     -1.44890     -2.03588        -0.000102      0.000424      0.000525
     -7.24449     -4.34670      2.03588        -0.000185     -0.001099      0.000868
    -10.14229     -7.24449     -6.10764         0.000304      0.001204     -0.001023
     -7.24449     -7.24449     -6.10764        -0.000124     -0.000343     -0.000240
     -4.34670     -7.24449     -6.10764        -0.000155     -0.000290      0.000822
     -1.44890     -7.24449     -6.10764         0.000421      0.001045     -0.000171
     -7.24449    -10.14229     -2.03588         0.001029     -0.001150     -0.000189
     -4.34670    -10.14229     -2.03588         0.001475      0.006057      0.010994
     -4.34670     -1.44890      2.03588         0.007532     -0.013476     -0.015786
     -7.24449     -4.34670     -6.10764         0.002102     -0.000280     -0.000426
     -4.34670     -4.34670     -6.10764        -0.000231      0.001594      0.000124
    -10.14229     -7.24449     -2.03588         0.000028     -0.000688      0.000132
     -7.24449     -7.24449     -2.03588         0.000569      0.000237     -0.000524
     -4.34670     -7.24449     -2.03588        -0.003264     -0.002031      0.002359
     -1.44890     -7.24449     -2.03588         0.014413      0.016196     -0.024674
     -4.34670    -10.14229    -10.17940         0.001134      0.001755     -0.001364
     -8.67605    -11.58541     -8.15165        -0.111180     -0.036893      0.050004
     -5.79559    -11.59119     -8.14352         0.035623     -0.000544      0.002028
     -5.79559     -2.89780     -4.07176        -0.002878     -0.000744      0.000223
     -2.89780     -2.89780     -4.07176        -0.000626      0.000985     -0.000766
     -8.69339     -5.79559      0.00000         0.000026     -0.000526     -0.000712
     -5.79559     -5.79559      0.00000         0.000229     -0.001856      0.000386
     -2.89780     -5.79559      0.00000        -0.002027      0.011425      0.001311
     -5.79559     -8.69339     -8.14352         0.003705      0.003097     -0.000303
     -2.89780     -8.69339     -8.14352         0.000582      0.000022     -0.000090
     -8.69339    -11.59119     -4.07176        -0.000661     -0.000782     -0.000801
     -5.79559    -11.59119     -4.07176        -0.000031      0.000097      0.000481
     -5.79559     -2.89780     -0.00000         0.000173     -0.000314     -0.000280
     -2.89780     -2.89780     -0.00000        -0.000314     -0.000225      0.000934
     -5.79559     -5.79559     -8.14352        -0.000615     -0.000037     -0.001010
    -11.59119     -8.69339     -4.07176        -0.000299      0.000015      0.001191
     -8.69339     -8.69339     -4.07176        -0.000516     -0.000505     -0.000165
     -5.79559     -8.69339     -4.07176        -0.000244      0.000486     -0.000230
     -2.89780     -8.69339     -4.07176        -0.000348     -0.000595     -0.002060
     -0.00000     -8.69339     -4.07176        -0.000008      0.000044     -0.000953
      0.00000     -0.00000      0.00000         0.003043      0.003502     -0.000040
    -11.59119     -5.79559     -4.07176        -0.001075      0.010681      0.001528
     -8.69339     -5.79559     -4.07176         0.000289     -0.001843      0.001109
     -5.79559     -5.79559     -4.07176         0.000316     -0.000582      0.000263
     -2.89780     -5.79559     -4.07176        -0.000254      0.000787     -0.000084
     -0.00000     -5.79559     -4.07176        -0.002767     -0.000784      0.000337
     -5.79559     -8.69339     -0.00000         0.032601     -0.000699      0.002082
 -----------------------------------------------------------------------------------
    total drift:                               -0.000084      0.000010      0.000292
```

## Frequencies at the wave vectors that the supercell holds, in THz

(0.192, 0.154, −0.269): 1.27 1.76 2.42 3.27 3.54 4.48

(−0.154, 0.077, −0.385): 1.38 1.75 2.26 2.76 3.52 4.41

(0.038, 0.231, 0.346): 1.40 1.67 2.41 2.66 3.86 4.55

(−0.115, 0.308, −0.038): 1.54 1.94 2.68 3.30 4.05 4.19

(0.346, 0.077, 0.115): 1.60 2.01 2.61 3.29 4.03 4.42

(0.308, −0.154, −0.231): 1.76 1.90 2.50 3.31 4.07 4.45

(0.500, −0.000, −0.500): 1.97 1.98 2.01 2.30 4.93 5.04

(−0.077, −0.462, 0.308): 1.98 2.14 2.28 2.59 4.67 4.87

(−0.231, −0.385, −0.077): 2.18 2.39 2.71 3.70 4.08 4.50

(0.269, −0.385, 0.423): 2.21 2.37 2.79 3.62 4.38 4.51

(−0.385, −0.308, −0.462): 2.26 2.48 2.98 3.82 4.29 4.44

(−0.462, 0.231, −0.154): 2.30 2.51 2.62 3.47 4.27 4.66

(0.423, −0.462, −0.192): 2.57 2.89 2.91 3.52 4.66 4.70

Further known sources of error: the form of the fit or interpolation.
